# A search for the full decomposition for S1: Ba2AuF7

Its self-consistent runs, the preliminary ones and those for corrections included. Energies and band edges depend on the cutoff and k-points, and different programs and functionals share no zero
| Program | Functional | Cutoff (eV) | Cell | Å³/atom | k-points | Energy (eV) | Pressure (GPa) | Largest force (eV/Å) |
| --- | --- | --- | --- | --- | --- | --- | --- | --- |
| VASP | r2scan+rvv10 (spin) | 500 | Ba1F2 | 19.762 | 10 | −45.63153 |  | 0.0000 |
| VASP | r2scan+rvv10 | 600 | Ba1F2 | 19.520 | 8 | −45.62520 | 0.014 | 0.0000 |
| VASP | r2scan+rvv10 | 600 | Ba1F2 | 19.520 | 20 | −45.62528 | −0.003 | 0.0000 |
| VASP | r2scan+rvv10 (spin) | 500 | Ba2Au4F16 | 16.713 | 6 | −343.55286 |  | 0.1483 |
| VASP | r2scan+rvv10 | 600 | Ba2Au4F16 | 15.686 | 6 | −343.65658 | 0.003 | 0.0116 |
| VASP | r2scan+rvv10 | 600 | Ba2Au4F16 | 15.686 | 14 | −343.65633 | −0.092 | 0.0125 |
| VASP | r2scan+rvv10 (spin) | 500 | Ba6Au2 | 53.517 | 6 | −266.18897 |  | 0.0070 |
| VASP | r2scan+rvv10 (spin) | 600 | Ba6Au2 | 51.796 | 6 | −266.22926 | 0.012 | 0.0003 |
| VASP | r2scan+rvv10 | 500 | Ba6Au2 | 51.796 | 12 | −266.05905 |  | 0.0278 |
| VASP | r2scan+rvv10 (spin) | 500 | Ba6Au2 | 51.796 | 12 | −266.17358 |  | 0.0137 |
| VASP | r2scan+rvv10 (spin) | 600 | Ba6Au2 | 51.796 | 20 | −266.20414 | 0.028 | 0.0093 |
| VASP | r2scan+rvv10 (spin) | 500 | Ba9Au6 | 37.785 | 4 | −552.23888 |  | 0.0484 |
| VASP | r2scan+rvv10 (spin) | 600 | Ba9Au6 | 36.980 | 6 | −552.26897 | 0.023 | 0.0170 |
| VASP | r2scan+rvv10 | 500 | Ba9Au6 | 36.980 | 10 | −552.20852 |  | 0.0412 |
| VASP | r2scan+rvv10 (spin) | 500 | Ba9Au6 | 36.980 | 10 | −552.23536 |  | 0.0227 |
| VASP | r2scan+rvv10 (spin) | 600 | Ba9Au6 | 36.980 | 16 | −552.28840 | 0.008 | 0.0267 |
| VASP | r2scan+rvv10 (spin) | 500 | Ba4Au1 | 55.136 | 5 | −160.38784 |  | 0.0165 |
| VASP | r2scan+rvv10 (spin) | 600 | Ba4Au1 | 55.107 | 8 | −160.48179 | −0.015 | 0.0041 |
| VASP | r2scan+rvv10 (spin) | 600 | Ba4Au1 | 55.109 | 8 | −160.48179 | −0.011 | 0.0024 |
| VASP | r2scan+rvv10 | 600 | Ba4Au1 | 55.107 | 27 | −160.42154 | 0.005 | 0.0196 |
